# Phonons of I in DFT: SrMnAg2I8

Calculated with VASP (r²SCAN+rVV10) and phonopy.

## The displacements

| Run | Atom | Displacement (Å) | Energy above the undisplaced cell (meV) | Restoring force over displacement (eV/Å²) | Electronic steps |
| --- | --- | --- | --- | --- | --- |
| 1 | I 1 | −0.0121 0.0000 0.0160 | 0.98 | 3.956 | 8 |
| 2 | I 1 | 0.0059 −0.0110 0.0156 | 1.19 | 2.834 | 8 |
| 3 | I 1 | 0.0059 0.0110 0.0156 | 1.13 | 5.874 | 8 |
| 4 | I 1 | 0.0121 0.0000 −0.0160 | 0.62 | 4.052 | 8 |
| 5 | I 1 | −0.0059 0.0110 −0.0156 | −0.06 | 2.812 | 8 |
| 6 | I 1 | −0.0059 −0.0110 −0.0156 | 1.30 | 6.289 | 8 |

## The run that the report quotes

```
DAV:   2    -0.876495130753E+03    0.46181E-02   -0.23404E-01   336   0.110E+00    0.517E+00
DAV:   3    -0.876485955835E+03    0.91749E-02   -0.39783E-02   368   0.442E-01    0.595E-01
DAV:   4    -0.876486371467E+03   -0.41563E-03   -0.30700E-03   344   0.124E-01    0.153E-01
DAV:   5    -0.876486398347E+03   -0.26880E-04   -0.17816E-04   400   0.304E-02    0.137E-01
DAV:   6    -0.876486480936E+03   -0.82589E-04   -0.88007E-05   360   0.252E-02    0.370E-02
DAV:   7    -0.876486505549E+03   -0.24613E-04   -0.16438E-05   360   0.994E-03    0.141E-02
DAV:   8    -0.876486505244E+03    0.30418E-06   -0.63638E-07   184   0.206E-03
   1 F= -.87648651E+03 E0= -.87648651E+03  d E =-.455293E-16
```

```
  FREE ENERGIE OF THE ION-ELECTRON SYSTEM (eV)
  ---------------------------------------------------
  free  energy   TOTEN  =      -876.48650524 eV

  energy  without entropy=     -876.48650524  energy(sigma->0) =     -876.48650524
 POSITION                                       TOTAL-FORCE (eV/Angst)
 -----------------------------------------------------------------------------------
     -3.69174      0.72520     15.80477         0.000836      0.097649      0.096804
     -0.00000     -1.54496     15.82042        -0.005228      0.032175     -0.013571
      3.68584     -3.82610     15.82042        -0.004915      0.032544     -0.013964
      0.00000      3.01731     15.82042        -0.007147      0.031020     -0.014025
      3.68584      0.73617     15.82042        -0.005718      0.030990     -0.015715
      0.00000     -1.54496     25.58207        -0.005678      0.030055     -0.013281
     -0.00000     -1.54496      6.05877        -0.007227      0.031280     -0.014301
     -3.68584     -3.82610     15.82042        -0.005670      0.032405     -0.014971
      0.00000     -6.10724     15.82042        -0.005605      0.031297     -0.015966
     -3.68584      1.54496     10.93959        -0.005492     -0.027229     -0.021038
      0.00000     -0.73617     10.93959        -0.005274     -0.031487     -0.016480
      3.68584     -3.01731     10.93959        -0.005451     -0.029422     -0.014429
     -0.00000      3.82610     10.93959        -0.005474     -0.030667     -0.015803
      3.68584      1.54496     10.93959        -0.005808     -0.025915     -0.020059
     -0.00000     -0.73617     20.70125        -0.005769     -0.030718     -0.016152
      3.68584      6.10724     10.93959        -0.006442     -0.028615     -0.014368
     -0.00000      3.82610     20.70125        -0.004709     -0.034031     -0.018119
      3.68584      1.54496     20.70125        -0.005775     -0.031455     -0.015628
     -3.68584     -0.73617     13.46454         0.003491     -0.095611     -0.078904
     -0.00000     -3.01731     13.46454         0.005671     -0.032937      0.014327
     -0.00000      1.54496      3.70289         0.005764     -0.031907      0.011134
     -0.00000      1.54496     13.46454         0.005723     -0.031930      0.015010
      3.68584     -0.73617     13.46454         0.005710     -0.032615      0.017548
     -3.68584      3.82610     13.46454         0.005777     -0.029539      0.015156
      3.68584      3.82610     13.46454         0.005255     -0.034141      0.011277
     -0.00000      1.54496     23.22620         0.005541     -0.031398      0.013868
     -0.00000      6.10724     13.46454         0.005671     -0.031788      0.015118
     -3.68584     -1.54496     18.34537         0.005012      0.026696      0.012311
     -0.00000     -3.82610     18.34537         0.005128      0.031660      0.015980
      0.00000      0.73617      8.58372         0.005417      0.032020      0.016296
     -0.00000      0.73617     18.34537         0.005475      0.030475      0.014483
      3.68584     -1.54496     18.34537         0.005661      0.031412      0.015747
     -3.68584      3.01731     18.34537         0.004079      0.027935      0.013481
      0.00000     -3.82610      8.58372         0.005662      0.031470      0.015805
     -3.68584     -6.10724     18.34537         0.005745      0.029467      0.017087
     -3.68584     -1.54496      8.58372         0.005762      0.030857      0.015343
 -----------------------------------------------------------------------------------
    total drift:                               -0.000182      0.000006     -0.000191
```

## Frequencies at the wave vectors that the supercell holds, in THz

(0.000, 0.333, 0.333): 0.67 0.80 1.13 1.26 1.55 1.63 1.70 1.87 2.34 2.47 4.89 4.95

(0.333, −0.333, 0.000): 0.94 1.21 1.38 1.45 1.89 1.94 1.95 2.02 2.21 2.35 4.72 4.81

(−0.333, −0.333, 0.333): 0.96 1.02 1.33 1.34 1.50 1.85 1.94 1.95 2.60 2.71 4.78 4.90

Further known sources of error: the form of the fit or interpolation.
